# Phonons of CaF2 in DFT: Ca3Sc2Cr2S3F18

Calculated with VASP (r²SCAN+rVV10) and phonopy.

## The displacements

| Run | Atom | Displacement (Å) | Energy above the undisplaced cell (meV) | Restoring force over displacement (eV/Å²) | Electronic steps |
| --- | --- | --- | --- | --- | --- |
| 1 | F 1 | −0.0107 −0.0053 −0.0160 | 1.62 | 5.745 | 9 |
| 2 | Ca 41 | −0.0107 −0.0053 −0.0160 | 2.27 | 9.008 | 9 |
| 3 | F 1 | 0.0107 0.0053 0.0160 | 1.64 | 5.921 | 9 |
| 4 | Ca 41 | 0.0107 0.0053 0.0160 | 2.27 | 9.015 | 10 |

## The run that the report quotes

```
DAV:   4    -0.603491634241E+03    0.88173E-02   -0.58711E-02   960   0.711E-01    0.703E-01
DAV:   5    -0.603491661212E+03   -0.26972E-04   -0.82773E-03   968   0.484E-01    0.917E-02
DAV:   6    -0.603491621692E+03    0.39520E-04   -0.53874E-04   960   0.108E-01    0.733E-02
DAV:   7    -0.603491621258E+03    0.43410E-06   -0.78917E-05   840   0.453E-02    0.225E-02
DAV:   8    -0.603491613267E+03    0.79914E-05   -0.25473E-05   864   0.219E-02    0.500E-03
DAV:   9    -0.603491611167E+03    0.21000E-05   -0.17552E-06   464   0.956E-03    0.285E-03
DAV:  10    -0.603491610464E+03    0.70242E-06   -0.93883E-07   464   0.531E-03
   1 F= -.60349161E+03 E0= -.60349161E+03  d E =-.648415E-40
```

```
  FREE ENERGIE OF THE ION-ELECTRON SYSTEM (eV)
  ---------------------------------------------------
  free  energy   TOTEN  =      -603.49161046 eV

  energy  without entropy=     -603.49161046  energy(sigma->0) =     -603.49161046
 POSITION                                       TOTAL-FORCE (eV/Angst)
 -----------------------------------------------------------------------------------
     -1.35339     -9.47373     -9.47373        -0.000531      0.001761     -0.006160
     -1.35339     -6.76695     -6.76695        -0.000322      0.004871      0.001559
     -1.35339     -4.06017     -4.06017        -0.003023     -0.000974     -0.004113
     -1.35339     -1.35339     -1.35339         0.013448      0.009476      0.017454
     -4.06017     -6.76695      1.35339         0.008578      0.004084      0.012986
     -4.06017     -9.47373    -12.18051        -0.000692     -0.006962     -0.000152
     -4.06017     -6.76695     -9.47373         0.001974     -0.002438      0.000983
     -4.06017     -4.06017     -6.76695         0.013188     -0.000559      0.017751
     -6.76695     -9.47373     -4.06017        -0.007646     -0.001092     -0.000773
      1.35339     -6.76695     -9.47373        -0.000808     -0.000464     -0.002072
      1.35339     -4.06017     -6.76695        -0.001724      0.000447      0.002433
      1.35339     -1.35339     -4.06017         0.002857     -0.000252     -0.003821
     -6.76695     -6.76695     -6.76695         0.000166     -0.001411      0.003884
     -1.35339     -6.76695    -12.18051         0.001870      0.000615     -0.001634
     -1.35339     -4.06017     -9.47373         0.000617      0.000470      0.000968
     -4.06017     -6.76695     -4.06017        -0.000575      0.001772     -0.000841
     -1.35339     -9.47373     -4.06017         0.006287      0.006798      0.014909
     -6.76695     -9.47373     -9.47373         0.001607     -0.002169     -0.001937
      1.35339     -4.06017    -12.18051        -0.003051     -0.002688     -0.010119
     -4.06017     -9.47373     -6.76695        -0.005245      0.002212      0.000847
     -4.06017    -12.18051    -12.18051         0.016418      0.012321      0.020433
     -4.06017     -9.47373     -9.47373        -0.002913     -0.001078     -0.004139
     -4.06017     -6.76695     -6.76695        -0.000404      0.004742      0.001399
     -4.06017     -4.06017     -4.06017        -0.000381      0.001723     -0.006187
     -1.35339     -1.35339     -4.06017        -0.003050     -0.002827     -0.010083
     -1.35339     -9.47373     -6.76695         0.011989      0.000561      0.016501
     -1.35339     -6.76695     -4.06017         0.002121     -0.002492      0.001042
     -1.35339     -4.06017     -1.35339        -0.000604     -0.006961     -0.000190
     -4.06017     -4.06017     -9.47373         0.006493      0.006426      0.014669
     -6.76695     -6.76695     -4.06017        -0.000780     -0.000593     -0.002098
     -1.35339     -6.76695     -9.47373        -0.000543      0.001575     -0.000930
     -1.35339     -4.06017     -6.76695        -0.005221      0.002215      0.000875
     -4.06017     -6.76695     -1.35339         0.001874      0.000442     -0.001665
      1.35339     -6.76695     -6.76695         0.000239     -0.001474      0.003895
      1.35339     -4.06017     -4.06017         0.001635     -0.002251     -0.001939
     -6.76695     -9.47373     -6.76695        -0.001683      0.000384      0.002408
      1.35339     -4.06017     -9.47373        -0.007547     -0.001150     -0.000852
     -4.06017     -9.47373     -4.06017         0.000591      0.000271      0.000935
     -1.35339     -6.76695    -14.88728         0.008742      0.004070      0.012836
     -1.35339     -4.06017    -12.18051         0.002971     -0.000461     -0.003783
     -5.40287     -2.70143     -8.10430        -0.096477     -0.048215     -0.144488
     -5.41356    -10.82712    -10.82712        -0.006815      0.018203      0.016014
     -5.41356     -8.12034     -8.12034         0.000989      0.001692     -0.001722
     -5.41356     -5.41356     -5.41356        -0.007316     -0.011014      0.004742
     -2.70678     -2.70678     -5.41356         0.023030     -0.001983      0.022764
     -2.70678    -10.82712     -8.12034         0.022628     -0.001729      0.022786
     -2.70678     -8.12034     -5.41356         0.002827     -0.008294     -0.011520
     -2.70678     -5.41356     -2.70678         0.001015      0.001831      0.004466
     -0.00000     -2.70678     -2.70678        -0.006986      0.017616      0.016646
     -8.12034     -8.12034     -5.41356         0.011704      0.013200     -0.012942
     -2.70678     -8.12034    -10.82712         0.000778      0.001592      0.005321
     -2.70678     -5.41356     -8.12034         0.002215     -0.007744     -0.012098
     -5.41356     -8.12034     -2.70678         0.000674      0.000495      0.007444
      0.00000     -8.12034     -8.12034        -0.007211     -0.011402      0.005031
      0.00000     -5.41356     -5.41356         0.000579      0.001375     -0.001728
     -8.12034    -10.82712     -8.12034        -0.009268     -0.003165      0.001822
     -0.00000     -5.41356    -10.82712         0.000606      0.000732      0.007325
      0.00000     -2.70678     -8.12034         0.007186     -0.001620     -0.004468
      2.70678     -5.41356     -8.12034         0.011579      0.013013     -0.012376
      2.70678     -2.70678     -5.41356        -0.008657     -0.003525      0.001705
 -----------------------------------------------------------------------------------
    total drift:                               -0.000906     -0.000966     -0.001177
```

## Frequencies at the wave vectors that the supercell holds, in THz

(0.200, −0.100, 0.300): 3.91 4.17 7.12 7.21 7.36 7.93 9.95 10.39 12.96

(0.300, 0.350, 0.450): 4.16 4.42 6.89 8.01 8.36 8.84 9.08 10.15 12.10

(0.000, 0.500, −0.500): 4.46 5.73 5.73 5.89 5.89 9.90 10.40 10.40 12.07

(0.500, 0.250, −0.250): 5.03 5.25 6.17 7.85 7.85 8.66 8.66 10.86 11.55

(−0.400, 0.200, 0.400): 5.07 5.56 5.75 7.38 8.10 8.42 9.16 10.73 11.75

Further known sources of error: the electrons' incomplete convergence; the phonons' missing dipole–dipole term.
